# Phonons of MoF4 in DFT: Co3Mo5F26

Calculated with VASP (r²SCAN+rVV10) and phonopy.

## The displacements

| Run | Atom | Displacement (Å) | Energy above the undisplaced cell (meV) | Restoring force over displacement (eV/Å²) | Electronic steps |
| --- | --- | --- | --- | --- | --- |
| 1 | F 1 | −0.0043 0.0000 0.0195 | 1.14 | 4.134 | 19 |
| 2 | F 1 | 0.0166 −0.0112 0.0001 | 3.61 | 16.359 | 19 |
| 3 | F 1 | 0.0166 0.0112 0.0001 | 1.39 | 4.836 | 19 |
| 4 | F 2 | −0.0043 0.0000 0.0195 | 1.10 | 4.240 | 19 |
| 5 | F 2 | 0.0166 −0.0112 0.0001 | 1.76 | 6.455 | 19 |
| 6 | F 2 | 0.0166 0.0112 0.0001 | 3.05 | 13.197 | 19 |
| 7 | F 4 | −0.0043 0.0000 0.0195 | 3.73 | 17.164 | 19 |
| 8 | F 4 | 0.0166 −0.0112 0.0001 | 1.24 | 5.031 | 19 |
| 9 | F 4 | 0.0166 0.0112 0.0001 | 1.04 | 3.806 | 19 |
| 10 | F 6 | −0.0043 0.0000 0.0195 | 0.93 | 3.629 | 19 |
| 11 | F 6 | 0.0166 −0.0112 0.0001 | 1.72 | 6.379 | 19 |
| 12 | F 6 | 0.0166 0.0112 0.0001 | 6.48 | 30.864 | 19 |
| 13 | F 7 | −0.0043 0.0000 0.0195 | 1.22 | 5.111 | 19 |
| 14 | F 7 | 0.0166 −0.0112 0.0001 | 1.18 | 2.276 | 19 |
| 15 | F 7 | 0.0166 0.0112 0.0001 | 4.39 | 19.978 | 19 |
| 16 | F 11 | −0.0043 0.0000 0.0195 | 1.65 | 6.049 | 19 |
| 17 | F 11 | 0.0166 −0.0112 0.0001 | 3.41 | 15.134 | 19 |
| 18 | F 11 | 0.0166 0.0112 0.0001 | 0.91 | 3.803 | 19 |
| 19 | F 12 | 0.0166 −0.0112 0.0001 | 1.23 | 4.369 | 19 |
| 20 | F 12 | −0.0043 0.0000 0.0195 | 3.80 | 17.324 | 19 |
| 21 | F 13 | −0.0043 0.0000 0.0195 | 1.02 | 2.431 | 19 |
| 22 | F 13 | 0.0166 −0.0112 0.0001 | 6.14 | 28.543 | 19 |
| 23 | F 13 | 0.0166 0.0112 0.0001 | 2.63 | 11.465 | 19 |
| 24 | F 16 | 0.0166 −0.0112 0.0001 | 1.07 | 3.934 | 19 |
| 25 | F 16 | −0.0043 0.0000 0.0195 | 3.81 | 17.396 | 19 |
| 26 | Mo 33 | −0.0043 0.0000 0.0195 | 6.71 | 31.006 | 19 |
| 27 | Mo 33 | 0.0166 −0.0112 0.0001 | 8.12 | 38.444 | 19 |
| 28 | Mo 33 | 0.0166 0.0112 0.0001 | 8.40 | 40.106 | 19 |
| 29 | Mo 34 | −0.0043 0.0000 0.0195 | 6.88 | 31.549 | 19 |
| 30 | Mo 34 | 0.0166 −0.0112 0.0001 | 7.32 | 34.449 | 19 |
| 31 | Mo 34 | 0.0166 0.0112 0.0001 | 8.18 | 39.729 | 19 |
| 32 | F 1 | 0.0043 0.0000 −0.0195 | 1.23 | 4.402 | 19 |
| 33 | F 1 | −0.0166 0.0112 −0.0001 | 3.70 | 16.836 | 19 |
| 34 | F 1 | −0.0166 −0.0112 −0.0001 | 1.24 | 4.928 | 19 |
| 35 | F 2 | 0.0043 0.0000 −0.0195 | 1.27 | 4.307 | 19 |
| 36 | F 2 | −0.0166 0.0112 −0.0001 | 1.49 | 6.492 | 19 |
| 37 | F 2 | −0.0166 −0.0112 −0.0001 | 3.01 | 13.800 | 19 |
| 38 | F 4 | 0.0043 0.0000 −0.0195 | 3.79 | 17.060 | 19 |
| 39 | F 4 | −0.0166 0.0112 −0.0001 | 1.39 | 4.782 | 19 |
| 40 | F 4 | −0.0166 −0.0112 −0.0001 | 1.18 | 3.929 | 19 |
| 41 | F 6 | 0.0043 0.0000 −0.0195 | 1.13 | 3.341 | 19 |
| 42 | F 6 | −0.0166 0.0112 −0.0001 | 1.50 | 6.355 | 19 |
| 43 | F 6 | −0.0166 −0.0112 −0.0001 | 5.88 | 27.621 | 19 |
| 44 | F 7 | 0.0043 0.0000 −0.0195 | 1.50 | 5.137 | 19 |
| 45 | F 7 | −0.0166 0.0112 −0.0001 | 0.40 | 2.270 | 19 |
| 46 | F 7 | −0.0166 −0.0112 −0.0001 | 3.98 | 18.599 | 19 |
| 47 | F 11 | 0.0043 0.0000 −0.0195 | 1.38 | 5.829 | 19 |
| 48 | F 11 | −0.0166 0.0112 −0.0001 | 3.48 | 15.939 | 19 |
| 49 | F 11 | −0.0166 −0.0112 −0.0001 | 1.32 | 3.960 | 19 |
| 50 | F 12 | −0.0166 0.0112 −0.0001 | 1.20 | 4.426 | 19 |
| 51 | F 13 | 0.0043 0.0000 −0.0195 | 0.62 | 2.426 | 19 |
| 52 | F 13 | −0.0166 0.0112 −0.0001 | 5.42 | 25.941 | 19 |
| 53 | F 13 | −0.0166 −0.0112 −0.0001 | 2.56 | 11.127 | 19 |
| 54 | F 16 | −0.0166 0.0112 −0.0001 | 1.16 | 3.873 | 19 |
| 55 | Mo 33 | 0.0043 0.0000 −0.0195 | 6.34 | 30.873 | 19 |
| 56 | Mo 33 | −0.0166 0.0112 −0.0001 | 8.06 | 39.085 | 19 |
| 57 | Mo 33 | −0.0166 −0.0112 −0.0001 | 7.98 | 38.527 | 19 |
| 58 | Mo 34 | 0.0043 0.0000 −0.0195 | 6.46 | 31.734 | 19 |
| 59 | Mo 34 | −0.0166 0.0112 −0.0001 | 7.13 | 34.496 | 19 |
| 60 | Mo 34 | −0.0166 −0.0112 −0.0001 | 8.88 | 42.227 | 19 |
| 61 | F 12 | 0.0043 0.0000 −0.0195 | 3.80 | 17.327 | 19 |
| 62 | F 16 | 0.0043 0.0000 −0.0195 | 3.81 | 17.395 | 19 |

## The run that the report quotes

```
DAV:  13    -0.409150885830E+03    0.31894E-02   -0.40835E-02 10400   0.111E+00    0.535E-01
DAV:  14    -0.409151818101E+03   -0.93227E-03   -0.55692E-03 10672   0.676E-01    0.262E-01
DAV:  15    -0.409152936712E+03   -0.11186E-02   -0.27660E-03 10280   0.301E-01    0.168E-01
DAV:  16    -0.409152729484E+03    0.20723E-03   -0.12656E-03 10424   0.245E-01    0.524E-02
DAV:  17    -0.409152756938E+03   -0.27454E-04   -0.14027E-04 10248   0.752E-02    0.322E-02
DAV:  18    -0.409152749027E+03    0.79110E-05   -0.14330E-05  9328   0.270E-02    0.152E-02
DAV:  19    -0.409152748693E+03    0.33398E-06   -0.35419E-06  5400   0.130E-02
   1 F= -.40915275E+03 E0= -.40915275E+03  d E =-.539687E-24  mag=    16.0000
```

```
  FREE ENERGIE OF THE ION-ELECTRON SYSTEM (eV)
  ---------------------------------------------------
  free  energy   TOTEN  =      -409.15274869 eV

  energy  without entropy=     -409.15274869  energy(sigma->0) =     -409.15274869
 POSITION                                       TOTAL-FORCE (eV/Angst)
 -----------------------------------------------------------------------------------
      7.23142     -3.39775      7.44671        -0.002335     -0.001368      0.001946
      4.79583     -3.99805      6.58466        -0.008634      0.005846      0.010648
      7.20659     -3.99805      4.60413         0.010926      0.036919     -0.016767
     10.65082     -0.74521      4.69724        -0.005247     -0.010231      0.008325
      1.35160     -0.74521      6.49155        -0.004401      0.000060     -0.003175
      8.57957     -0.95194      6.60251        -0.018705     -0.006909      0.000053
      4.85580      0.85396      6.59406        -0.015385      0.010519      0.002963
      2.17088      0.74521      2.78017        -0.007203      0.008580     -0.000046
      7.96589     -0.85396      0.88336         0.019615     -0.004173      0.008378
      8.05069      3.39775      3.73533        -0.002755      0.002538      0.003298
      3.21756     -1.55958      1.81262         0.001578      0.017677     -0.009594
      6.00121      3.10688      5.59440         0.000546     -0.001759      0.000130
      3.81625     -1.64974      7.36952        -0.002079      0.009064     -0.010836
      9.00544      1.64974      0.10789         0.005414     -0.008864      0.010988
      9.60414      1.55958      5.66479        -0.008200     -0.013992      0.007828
      6.82048      1.61291      1.88301        -0.000047     -0.007023      0.001505
      6.82048     -3.10688      1.88301         0.026957      0.029392      0.004781
      3.42285     -0.95194      4.58628        -0.002416      0.008201     -0.003236
      4.77100     -3.39775      3.74209         0.115304      0.044233     -0.031573
      8.02587      3.99805      0.89275         0.006934     -0.004898     -0.003892
      5.61510      3.99805      2.87328        -0.000532     -0.024626      0.004042
      8.18617     -1.64974      3.81927         0.499487      0.202963      0.040351
      9.39884      0.95194      2.89113        -0.022601     -0.003777      0.001284
      2.39828      1.55958      5.52400         0.004700      0.003614     -0.004307
      4.24212      0.95194      0.87490         0.007451      0.000116     -0.004944
      6.00121     -1.61291      5.59440         0.022897      0.026731      0.001014
     11.47009      0.74521      0.98586         0.003527     -0.002117     -0.006822
      5.59028      3.39775      0.03070         0.003159      0.001702     -0.002973
      4.63552      1.64974      3.65814        -0.005980     -0.010387     -0.010666
      5.67508     -0.85396      2.88267        -0.018747      0.026603     -0.012725
     10.42341     -1.55958      1.95341        -0.016687     -0.014710     -0.002955
      7.14662      0.85396      4.59474         0.022888     -0.009278      0.003018
      6.48080     -2.27639      3.72045        -0.697008     -0.410427     -0.016200
     10.13080      0.02257      6.52074         0.028148      0.036241     -0.004929
      1.87162      0.02257      4.66805        -0.002319     -0.017732      0.009863
     10.95007     -0.02257      2.80936         0.083415      0.089206      0.034919
      2.69089     -0.02257      0.95667        -0.000337     -0.026533      0.009002
      5.64493      2.28754      7.43177        -0.005014      0.009534     -0.011066
      6.35750      2.28754      3.75703        -0.007037      0.039712     -0.002680
      7.17677     -2.28754      0.04564        -0.009278     -0.030649     -0.004948
 -----------------------------------------------------------------------------------
    total drift:                                0.000202     -0.001545     -0.000022
```

Further known sources of error: the phonons' missing dipole–dipole term.
